# A search for the easiest hydrolysis for F2-1: Al3Co2Cu9B2P2Cl36

Its self-consistent runs, the preliminary ones and those for corrections included. Energies and band edges depend on the cutoff and k-points, and different programs and functionals share no zero
| Program | Functional | Cutoff (eV) | Cell | Å³/atom | k-points | Energy (eV) | Pressure (GPa) | Largest force (eV/Å) |
| --- | --- | --- | --- | --- | --- | --- | --- | --- |
| VASP | r2scan+rvv10 (spin) | 500 | Al2Cl6 | 23.425 | 10 | −62.46462 |  | 0.0332 |
| VASP | r2scan+rvv10 | 600 | Al2Cl6 | 21.958 | 10 | −62.51105 | 0.024 | 0.0034 |
| VASP | r2scan+rvv10 | 600 | Al2Cl6 | 21.958 | 39 | −62.51158 | 0.113 | 0.0038 |
| VASP | r2scan+rvv10 (spin) | 500 | B2Cl6 | 28.130 | 6 | −58.25734 |  | 0.0091 |
| VASP | r2scan+rvv10 | 600 | B2Cl6 | 24.789 | 6 | −58.33755 | 0.000 | 0.0007 |
| VASP | r2scan+rvv10 | 600 | B2Cl6 | 24.740 | 6 | −58.33757 | 0.004 | 0.0013 |
| VASP | r2scan+rvv10 | 600 | B2Cl6 | 24.740 | 15 | −58.33772 | 0.084 | 0.0009 |
| VASP | r2scan+rvv10 (spin) | 500 | Co1Cl2 | 23.249 | 10 | −28.51594 |  | 0.0247 |
| VASP | r2scan+rvv10 (spin) | 600 | Co1Cl2 | 20.544 | 8 | −28.60235 | 0.003 | 0.0051 |
| VASP | r2scan+rvv10 (spin) | 600 | Co1Cl2 | 20.480 | 8 | −28.60209 | 0.221 | 0.0023 |
| VASP | r2scan+rvv10 | 500 | Co1Cl2 | 20.480 | 10 | −27.00947 |  | 0.7669 |
| VASP | r2scan+rvv10 (spin) | 500 | Co1Cl2 | 20.480 | 10 | −28.55982 |  | 0.0019 |
| VASP | r2scan+rvv10 (spin) | 500 | Co2Cl4 | 20.480 | 13 | −57.09522 |  | 0.0163 |
| VASP | r2scan+rvv10 (spin) | 500 | Co2Cl4 | 20.480 | 8 | −57.12413 |  | 0.0072 |
| VASP | r2scan+rvv10 (spin) | 500 | Co1Cl2 | 20.480 | 16 | −28.55935 |  | 0.0022 |
| VASP | r2scan+rvv10 (spin) | 500 | Co2Cl4 | 20.480 | 21 | −57.09780 |  | 0.0147 |
| VASP | r2scan+rvv10 (spin) | 500 | Co1Cl2 | 20.480 | 20 | −28.55966 |  | 0.0020 |
| VASP | r2scan+rvv10 (spin) | 600 | Co2Cl4 | 20.480 | 21 | −57.20838 | 0.011 | 0.0030 |
| VASP | r2scan+rvv10 (spin) | 500 | Co1Cl2 | 23.249 | 35 | −28.51585 |  | 0.0248 |
| VASP | r2scan+rvv10 (spin) | 500 | Co2Cl4 | 23.249 | 46 | −57.00877 |  | 0.0077 |
| VASP | r2scan+rvv10 (spin) | 500 | Cl4Cu3 | 20.841 | 8 | −59.62369 |  | 0.0148 |
| VASP | r2scan+rvv10 | 600 | Cl4Cu3 | 20.216 | 12 | −59.58396 | 0.021 | 0.0034 |
| VASP | r2scan+rvv10 (spin) | 500 | Cl4Cu3 | 20.216 | 18 | −59.60945 |  | 0.0203 |
| VASP | r2scan+rvv10 | 500 | Cl4Cu3 | 20.216 | 18 | −59.59877 |  | 0.0188 |
| VASP | r2scan+rvv10 (spin) | 500 | Cl4Cu3 | 20.216 | 18 | −59.60946 |  | 0.0211 |
| VASP | r2scan+rvv10 (spin) | 500 | Cl4Cu3 | 20.216 | 21 | −59.60945 |  | 0.0204 |
| VASP | r2scan+rvv10 (spin) | 600 | Cl4Cu3 | 20.216 | 48 | −59.61349 | 0.201 | 0.0224 |
| VASP | r2scan+rvv10 (spin) | 500 | Co4P12 | 14.173 | 4 | −170.31351 |  | 0.0620 |
| VASP | r2scan+rvv10 | 600 | Co4P12 | 14.105 | 7 | −170.51046 | 0.057 | 0.0059 |
| VASP | r2scan+rvv10 (spin) | 500 | Co4P12 | 14.105 | 11 | −170.32526 |  | 0.0433 |
| VASP | r2scan+rvv10 | 500 | Co4P12 | 14.105 | 11 | −170.32527 |  | 0.0442 |
| VASP | r2scan+rvv10 | 600 | Co4P12 | 14.105 | 18 | −170.50248 | 0.113 | 0.0496 |
| VASP | r2scan+rvv10 (spin) | 500 | B4P4Cl24 | 30.763 | 5 | −234.55466 |  | 0.1595 |
| VASP | r2scan+rvv10 | 600 | B4P4Cl24 | 24.791 | 3 | −235.38449 | −0.051 | 0.0066 |
| VASP | r2scan+rvv10 | 600 | B4P4Cl24 | 24.608 | 3 | −235.38506 | 0.011 | 0.0010 |
| VASP | r2scan+rvv10 | 600 | B4P4Cl24 | 24.608 | 10 | −235.38789 | 0.088 | 0.0018 |
| VASP | r2scan+rvv10 | 600 | O1H2 | 650.000 | 1 | −15.06425 | −0.002 | 0.0013 |
| VASP | r2scan+rvv10 | 600 | O1H2 | 650.000 | 1 | −15.06427 | −0.002 | 0.0012 |
| VASP | r2scan+rvv10 | 600 | Cl1H1 | 975.000 | 1 | −10.09776 | −0.000 | 0.0006 |
| VASP | r2scan+rvv10 | 600 | Cl1H1 | 975.000 | 1 | −10.09773 | −0.000 | 0.0006 |
| VASP | r2scan+rvv10 (spin) | 500 | B6O9 | 9.215 | 12 | −134.32141 |  | 0.0608 |
| VASP | r2scan+rvv10 | 600 | B6O9 | 8.861 | 7 | −134.36670 | −0.094 | 0.0181 |
| VASP | r2scan+rvv10 | 600 | B6O9 | 8.861 | 28 | −134.36687 | −0.130 | 0.0183 |
| VASP | r2scan+rvv10 (spin) | 500 | B1P1O4 | 10.578 | 14 | −54.27957 |  | 0.0778 |
| VASP | r2scan+rvv10 | 600 | B1P1O4 | 10.249 | 14 | −54.29818 | 0.010 | 0.0051 |
| VASP | r2scan+rvv10 | 600 | B1P1O4 | 10.249 | 48 | −54.29822 | −0.063 | 0.0051 |
| VASP | r2scan+rvv10 (spin) | 500 | B2Cl6 | 29.147 | 6 | −58.17934 |  | 0.0103 |
| VASP | r2scan+rvv10 | 600 | B2Cl6 | 24.664 | 6 | −58.33728 | 0.002 | 0.0163 |
| VASP | r2scan+rvv10 | 600 | B2Cl6 | 24.743 | 6 | −58.33754 | −0.000 | 0.0011 |
| VASP | r2scan+rvv10 | 600 | B2Cl6 | 24.743 | 15 | −58.33769 | 0.081 | 0.0008 |
| VASP | r2scan+rvv10 (spin) | 500 | Co1Cl2 | 22.325 | 12 | −28.53237 |  | 0.0462 |
| VASP | r2scan+rvv10 (spin) | 600 | Co1Cl2 | 20.352 | 12 | −28.60123 | −0.015 | 0.0052 |
| VASP | r2scan+rvv10 (spin) | 600 | Co1Cl2 | 20.475 | 12 | −28.60150 | −0.113 | 0.0022 |
| VASP | r2scan+rvv10 | 500 | Co1Cl2 | 20.475 | 17 | −27.03101 |  | 0.8083 |
| VASP | r2scan+rvv10 (spin) | 500 | Co1Cl2 | 20.475 | 17 | −28.56032 |  | 0.0028 |
| VASP | r2scan+rvv10 (spin) | 500 | Co2Cl4 | 20.475 | 25 | −57.09953 |  | 0.0165 |
| VASP | r2scan+rvv10 (spin) | 500 | Co1Cl2 | 20.475 | 24 | −28.56140 |  | 0.0025 |
| VASP | r2scan+rvv10 (spin) | 500 | Co2Cl4 | 20.475 | 10 | −57.12507 |  | 0.0075 |
| VASP | r2scan+rvv10 (spin) | 500 | Co2Cl4 | 20.475 | 28 | −57.10002 |  | 0.0151 |
| VASP | r2scan+rvv10 (spin) | 600 | Co1Cl2 | 20.475 | 56 | −28.60270 | −0.025 | 0.0029 |
| VASP | r2scan+rvv10 (spin) | 500 | P4Cl16Cu4 | 27.659 | 5 | −188.38908 |  | 0.4256 |
| VASP | r2scan+rvv10 | 600 | P4Cl16Cu4 | 24.692 | 4 | −188.67918 | 0.028 | 0.0085 |
| VASP | r2scan+rvv10 | 600 | P4Cl16Cu4 | 24.692 | 17 | −188.67781 | 0.088 | 0.0080 |
| VASP | r2scan+rvv10 (spin) | 500 | Cu1Cl2 | 23.128 | 25 | −24.36504 |  | 0.0871 |
| VASP | r2scan+rvv10 (spin) | 600 | Cu1Cl2 | 21.178 | 25 | −24.38651 | 0.010 | 0.0034 |
| VASP | r2scan+rvv10 (spin) | 600 | Cu1Cl2 | 21.162 | 25 | −24.38641 | 0.023 | 0.0008 |
| VASP | r2scan+rvv10 (spin) | 600 | Cu1Cl2 | 21.162 | 138 | −24.38665 | 0.091 | 0.0021 |
| VASP | r2scan+rvv10 | 500 | Cu1Cl2 | 21.162 | 41 | −24.13643 |  | 0.0247 |
| VASP | r2scan+rvv10 (spin) | 500 | Cu1Cl2 | 21.162 | 41 | −24.38846 |  | 0.0016 |
| VASP | r2scan+rvv10 (spin) | 500 | Cu2Cl4 | 21.162 | 34 | −48.74661 |  | 0.0020 |
| VASP | r2scan+rvv10 (spin) | 500 | Cu2Cl4 | 21.162 | 25 | −48.77505 |  | 0.0049 |
| VASP | r2scan+rvv10 (spin) | 500 | Cu2Cl4 | 21.162 | 32 | −48.78576 |  | 0.0073 |
| VASP | r2scan+rvv10 (spin) | 500 | Cu1Cl2 | 21.162 | 60 | −24.38833 |  | 0.0021 |
| VASP | r2scan+rvv10 (spin) | 500 | Cu2Cl4 | 21.162 | 37 | −48.75330 |  | 0.0092 |
| VASP | r2scan+rvv10 (spin) | 500 | Cu1Cl2 | 21.162 | 46 | −24.38849 |  | 0.0016 |
| VASP | r2scan+rvv10 (spin) | 600 | Cu2Cl4 | 21.162 | 58 | −48.78256 | 0.056 | 0.0099 |
